# Thermal expansion and heat capacity: Cs6SrCaEuHg2PbCl18, polymorph F4

The nominal charges in Cs6SrCaEuHg2PbCl18 are Cs +1, Sr +2, Ca +2, Eu +2, Hg +2, Pb +2 and Cl -1.

Thermal expansion and heat capacity of polymorph F4, from harmonic phonons in the learned potential
Polymorph F4 is an ensemble of orderings, and the values are those of ordering F4-1 (C2, 60 atoms) alone. It stands for 57% of the weight at 300 K, which is its own and that of any other orderings that weren't calculated and are assigned to it. It is periodic, so disorder among the sites isn't included.
| At 300 K | Value | Error bar | The bar covers |
| --- | --- | --- | --- |
| Volume expansion, first order (10⁻⁶/K) | 90.0 | ±46.3 | supercell, mesh and strain; the two theories |
| Volume expansion, quasi-harmonic over volume (10⁻⁶/K) | 136.2 | ±46.4 | the two theories; the fit's range |
| Grüneisen parameter, αBV/Cv | 1.65 | ±0.85 | supercell, mesh and strain; the two theories |
| Cp (J/(K mol of atoms)) | 25.37 | ±1.22 | supercell, mesh and strain; the expansion's bar |
| Vibrational entropy (J/(K mol of atoms)) | 48.03 | ±0.02 | supercell, mesh and strain |
| Static bulk modulus (GPa) | 23.2 | ±0.1 | supercell, mesh and strain |
| Bulk modulus, quasi-harmonic over volume (GPa) | 16.9 | ±0.3 | the fit's range |
| Cp (J/(g K)) | 0.328 | ±0.016 | supercell, mesh and strain; the expansion's bar |
| Debye temperature of the hot limit, from the mean square frequency (K) | 242 | not calculated | nothing |

Linear expansion of ordering F4-1 at 300 K, to first order (10⁻⁶/K)
| Run | Along a | Along b | Along c | Least principal value | Middle | Greatest |
| --- | --- | --- | --- | --- | --- | --- |
| Main | 40.6 | 41.9 | 15.0 | 7.4 | 40.7 | 41.9 |
| Repeated with other settings | 39.9 | 43.6 | 14.0 | 6.3 | 39.9 | 43.6 |

Against temperature
| T (K) | Volume expansion, first order (10⁻⁶/K) | Volume expansion, quasi-harmonic over volume (10⁻⁶/K) | Cp, first order (J/(g K)) | Bulk modulus, quasi-harmonic over volume (GPa) |
| --- | --- | --- | --- | --- |
| 100 | 78.8 | 90.1 | 0.262 | 21.1 |
| 200 | 87.8 | 113.7 | 0.311 | 19.1 |
| 300 | 90.0 | 136.2 | 0.328 | 16.9 |
| 400 | 90.8 | none | 0.337 | none |
| 600 | 91.4 | none | 0.351 | none |

Sources of the error bar on the first-order volume expansion of ordering F4-1, added in quadrature
| Source | Arithmetic | Change (10⁻⁶/K) |
| --- | --- | --- |
| supercell, mesh and strain | 89.88 − 89.96 | −0.08 |
| the two theories | 136.23 − 89.96 | 46.27 |

Limits and warnings
Ordering F4-49's thermal expansion couldn't be calculated. In the learned potential 0.36% of its harmonic modes are imaginary beyond 0.3i THz, down to 0.57i THz, in a supercell of 1260 atoms. Most of those modes are interpolated between the supercell's own wave vectors. At q = (−1/5, 2/5, 2/5) in the conventional cell's reciprocal axes, interpolation gives 0.57i THz, and a supercell that holds that wave vector gives 0.56i THz. So the structure may distort when cold. Values that start from harmonic phonons are given only where that share is at most 0.3%. Thermal motion may still hold the structure, which only dynamics can show.
No bar covers anharmonicity beyond the quasi-harmonic level or the functional's error.
The potential has no spins, so magnetic order, its heat capacity and its coupling to the lattice are left out.
In ordering F4-1 56% of the rms force at 300 K isn't harmonic, so its values at that temperature and above are rough.
No separate long-range electric term is added to the phonons, so the splitting of longitudinal from transverse optical modes is missing at Γ and rough near it.
Values above room temperature assume that the phase survives. The electrons' heat capacity is left out.

Wall time and hardware
The relaxation and the phonons at rest, under strain and at each volume, with their tests, in the learned potential, for ordering F4-1 (60 atoms in the cell): 106 s on one H100 and 20 CPU cores, both shared with up to five other calculations.
